# Searches of neighbouring compositions: K2Rb2AgHgAs6S18

DFT here is VASP in r²SCAN+rVV10. “The potential” is a learned interatomic potential.

KRbAgHgAs4S12, as DFT relaxed it:
P1; a 6.321, b 12.477, c 13.915, α 71.5, β 77.3, γ 89.4
K 0.707 0.546 0.033
K 0.666 0.017 0.067
Rb 0.405 0.470 0.542
Rb 0.412 0.974 0.521
Ag 0.859 0.389 0.813
Ag 0.825 0.887 0.813
Hg 0.316 0.147 0.822
Hg 0.323 0.649 0.815
As 0.924 0.210 0.656
As 0.180 0.591 0.216
As 0.306 0.344 0.971
As 0.028 0.852 0.264
As 0.928 0.713 0.648
As 0.079 0.132 0.258
As 0.261 0.845 0.967
As 0.823 0.363 0.283
S 0.192 0.007 0.996
S 0.264 0.173 0.643
S 0.255 0.709 0.302
S 0.000 0.731 0.080
S 0.835 0.654 0.520
S 0.814 0.541 0.290
S 0.736 0.095 0.800
S 0.857 0.382 0.630
S 0.657 0.256 0.451
S 0.051 0.215 0.082
S 0.261 0.356 0.816
S 0.259 0.411 0.348
S 0.218 0.508 0.995
S 0.275 0.684 0.631
S 0.483 0.353 0.248
S 0.622 0.298 0.994
S 0.874 0.155 0.517
S 0.761 0.055 0.280
S 0.746 0.596 0.793
S 0.856 0.884 0.625
S 0.761 0.797 0.420
S 0.578 0.798 0.992
S 0.233 0.856 0.810
S 0.274 0.972 0.282
Rb has 9 or 11 S at 3.31–4.06 Å (uncounted ones from 4.00); K has 8 S at 3.15–3.76 Å; Ag has 4 S at 2.54–2.61 Å; Hg has 4 S at 2.46–2.72 Å; As has 3 or 4 S at 2.12–2.59 Å; S–S contacts of 2.01–2.06 Å.

The relaxation of KRbAgHgAs4S12 on the coarser k-mesh, printed by the script:
step   energy/eV  volume/Å³  force/(eV/Å)  pressure/GPa  cycles
   1  -499.77621    996.555        0.3545         0.919      14
   2  -499.79214   1016.614        0.3488         0.485      14
   3  -499.86241    1012.39        0.0508         0.068      18
   4  -499.86468   1012.075        0.0212         0.057      19
   5  -499.95775   1012.075          0.12         0.038      14
   6  -499.93559   1032.448        0.1211         -0.36      14
   7  -499.97215   1013.502        0.0305          0.06      26

VASP's OSZICAR for KRbAgHgAs4S12, on the final 4×2×2 k-mesh:
       N       E                     dE             d eps       ncg     rms          rms(c)
DAV:   1    -0.500283593591E+03   -0.50028E+03   -0.11779E+01  7952   0.222E+01    0.631E+00
DAV:   2    -0.499979901814E+03    0.30369E+00   -0.24694E+00  8544   0.125E+01    0.985E+00
DAV:   3    -0.499985393316E+03   -0.54915E-02   -0.53675E-01  9584   0.227E+00    0.608E+00
DAV:   4    -0.499980067848E+03    0.53255E-02   -0.60334E-02 10504   0.938E-01    0.250E+00
DAV:   5    -0.499974955999E+03    0.51118E-02   -0.12837E-01  9656   0.374E+00    0.245E+00
DAV:   6    -0.499974514908E+03    0.44109E-03   -0.73713E-02  8528   0.145E+00    0.169E+00
DAV:   7    -0.499973299275E+03    0.12156E-02   -0.79202E-03 10216   0.396E-01    0.121E+00
DAV:   8    -0.499972817992E+03    0.48128E-03   -0.13902E-03 10312   0.182E-01    0.694E-01
DAV:   9    -0.499972324737E+03    0.49326E-03   -0.75302E-04  9480   0.202E-01    0.262E-01
DAV:  10    -0.499972201585E+03    0.12315E-03   -0.70460E-04  8376   0.127E-01    0.137E-01
DAV:  11    -0.499972168582E+03    0.33003E-04   -0.51303E-05  5152   0.547E-02    0.912E-02
DAV:  12    -0.499972138984E+03    0.29598E-04   -0.13744E-04  6488   0.783E-02    0.127E-02
DAV:  13    -0.499972146326E+03   -0.73412E-05   -0.76794E-05  5072   0.312E-02
   1 F= -.49997215E+03 E0= -.49997215E+03  d E =-.255394-106

K2Rb2AgHgAs4S13, as DFT relaxed it:
P1; a 10.778, b 11.244, c 12.046, α 65.5, β 86.1, γ 70.9
K 0.496 0.395 0.229
K 0.081 0.664 0.734
K 0.936 0.138 0.078
K 0.492 0.217 0.692
Rb 0.867 0.422 0.656
Rb 0.753 0.085 0.457
Rb 0.416 0.838 0.700
Rb 0.132 0.705 0.338
Ag 0.431 0.005 0.327
Ag 0.854 0.384 0.367
Hg 0.711 0.956 0.034
Hg 0.190 0.337 0.095
As 0.850 0.517 0.039
As 0.499 0.588 0.419
As 0.021 0.901 0.883
As 0.755 0.759 0.389
As 0.375 0.968 0.025
As 0.086 0.024 0.391
As 0.510 0.376 0.896
As 0.224 0.291 0.432
S 0.551 0.671 0.218
S 0.436 0.250 0.061
S 0.870 0.945 0.754
S 0.009 0.417 0.940
S 0.370 0.741 0.122
S 0.862 0.625 0.308
S 0.698 0.584 0.872
S 0.535 0.546 0.946
S 0.582 0.709 0.494
S 0.203 0.746 0.903
S 0.870 0.760 0.526
S 0.662 0.973 0.250
S 0.648 0.381 0.488
S 0.209 0.069 0.230
S 0.953 0.852 0.068
S 0.384 0.488 0.733
S 0.553 0.924 0.923
S 0.801 0.345 0.184
S 0.421 0.137 0.461
S 0.264 0.057 0.836
S 0.067 0.107 0.842
S 0.071 0.185 0.481
S 0.697 0.241 0.877
S 0.203 0.387 0.553
S 0.184 0.448 0.243
S 0.218 0.831 0.517
Rb has 6 to 9 S at 3.20–3.85 Å (uncounted ones from 3.92); K has 6 to 8 S at 3.02–3.55 Å; Ag has 3 or 4 S at 2.48–2.61 Å; Hg has 3 or 4 S at 2.43–2.71 Å; As has 3 or 4 S at 2.10–2.43 Å; S–S contacts of 2.01–2.08 Å.

The relaxation of K2Rb2AgHgAs4S13 on the coarser k-mesh, printed by the script:
step   energy/eV  volume/Å³  force/(eV/Å)  pressure/GPa  cycles
   1   -573.1834   1240.998        0.3606         0.701      14
   2  -573.18828   1265.974        0.3536         0.338      15
   3  -573.25837   1255.145        0.0725         0.049      29
   4  -573.26173   1251.348        0.0353         0.056      19

VASP's OSZICAR for K2Rb2AgHgAs4S13, on the final 3×3×2 k-mesh:
       N       E                     dE             d eps       ncg     rms          rms(c)
DAV:   1    -0.573531579950E+03   -0.57353E+03   -0.13078E+01  7000   0.190E+01    0.677E+00
DAV:   2    -0.573258414771E+03    0.27317E+00   -0.19466E+00  7968   0.110E+01    0.145E+01
DAV:   3    -0.573271575993E+03   -0.13161E-01   -0.46428E-01  9024   0.183E+00    0.101E+01
DAV:   4    -0.573276560301E+03   -0.49843E-02   -0.68295E-02  9776   0.130E+00    0.231E+00
DAV:   5    -0.573258588633E+03    0.17972E-01   -0.12117E-01  8624   0.348E+00    0.366E+00
DAV:   6    -0.573267258095E+03   -0.86695E-02   -0.92636E-02  8008   0.635E-01    0.309E+00
DAV:   7    -0.573262790518E+03    0.44676E-02   -0.95382E-03  9376   0.767E-01    0.214E+00
DAV:   8    -0.573262873554E+03   -0.83037E-04   -0.54862E-03  8584   0.175E-01    0.897E-01
DAV:   9    -0.573262219286E+03    0.65427E-03   -0.96336E-04  8904   0.230E-01    0.679E-01
DAV:  10    -0.573261965346E+03    0.25394E-03   -0.14450E-03  8784   0.174E-01    0.194E-01
DAV:  11    -0.573261985735E+03   -0.20389E-04   -0.31851E-04  6880   0.537E-02    0.178E-01
DAV:  12    -0.573261944605E+03    0.41130E-04   -0.46134E-05  4680   0.581E-02    0.902E-02
DAV:  13    -0.573261929522E+03    0.15084E-04   -0.15326E-04  6104   0.598E-02    0.382E-02
DAV:  14    -0.573261931044E+03   -0.15220E-05   -0.27650E-05  3784   0.238E-02
   1 F= -.57326193E+03 E0= -.57326193E+03  d E =-.377801E-36

The lowest states of the two searches for KRbAgHgAs4S12, in the potential:
group  atoms  Å³/atom  meV/atom
P1        40    24.91       0.0
P1        40    24.95       1.3
P1        40    24.60       2.9
P1        40    25.02       3.6
P1        40    25.02       4.3
P1        40    25.13       5.1
P1        40    26.45      17.4
P1        40    26.59      20.3
P1        40    26.48      20.4
P1        40    25.82      20.5
P1        40    26.62      20.5
P1        40    26.49      21.0

The lowest of them:
P1; a 6.291, b 12.409, c 13.839, α 71.2, β 77.4, γ 89.2
K 0.706 0.547 0.033
K 0.664 0.018 0.067
Rb 0.409 0.470 0.543
Rb 0.413 0.973 0.520
Ag 0.858 0.386 0.813
Ag 0.824 0.885 0.812
Hg 0.322 0.150 0.821
Hg 0.329 0.653 0.813
As 0.924 0.209 0.655
As 0.179 0.587 0.217
As 0.307 0.345 0.971
As 0.026 0.851 0.263
As 0.929 0.712 0.647
As 0.082 0.132 0.257
As 0.261 0.845 0.967
As 0.816 0.360 0.286
S 0.188 0.007 0.995
S 0.260 0.167 0.645
S 0.250 0.706 0.304
S 0.002 0.730 0.080
S 0.837 0.654 0.521
S 0.812 0.540 0.289
S 0.734 0.097 0.801
S 0.865 0.384 0.627
S 0.648 0.259 0.454
S 0.052 0.216 0.081
S 0.267 0.357 0.816
S 0.260 0.411 0.351
S 0.217 0.508 0.993
S 0.275 0.682 0.631
S 0.481 0.353 0.248
S 0.622 0.299 0.997
S 0.870 0.155 0.519
S 0.760 0.057 0.281
S 0.745 0.597 0.793
S 0.860 0.885 0.622
S 0.762 0.800 0.419
S 0.577 0.799 0.994
S 0.239 0.856 0.809
S 0.274 0.970 0.281
Rb has 9 or 10 S at 3.27–3.71 Å; K has 8 S at 3.12–3.71 Å; Ag has 4 S at 2.54–2.64 Å; Hg has 4 S at 2.46–2.68 Å; As has 3 or 4 S at 2.11–2.59 Å; S–S contacts of 2.03–2.07 Å.

The lowest states of the two searches for KRb2AgHgAs5S15, in the potential:
group  atoms  Å³/atom  meV/atom
P1        50    26.52       0.0
P1        50    26.52       1.3
P1        50    26.52       1.4
P1        50    26.48       2.2
P1        50    26.66       5.9
P1        50    26.50       9.0
P1        50    26.42      11.2
P1        50    26.56      12.3
P1        50    26.52      12.4
P1        50    26.55      13.7
P1        50    26.51      14.3
P1        50    26.59      14.4

The lowest of them:
P1; a 10.833, b 10.864, c 12.270, α 90.5, β 112.1, γ 97.0
K 0.222 0.071 0.388
K 0.260 0.426 0.916
Rb 0.713 0.588 0.766
Rb 0.264 0.818 0.935
Rb 0.887 0.142 0.661
Rb 0.919 0.524 0.361
Ag 0.268 0.558 0.347
Ag 0.649 0.840 0.110
Hg 0.992 0.805 0.135
Hg 0.421 0.163 0.004
As 0.537 0.764 0.330
As 0.526 0.359 0.345
As 0.680 0.134 0.295
As 0.887 0.842 0.386
As 0.169 0.338 0.553
As 0.279 0.745 0.586
As 0.463 0.363 0.760
As 0.675 0.899 0.834
As 0.027 0.501 0.048
As 0.069 0.091 0.030
S 0.230 0.588 0.127
S 0.554 0.630 0.482
S 0.187 0.752 0.395
S 0.680 0.502 0.484
S 0.605 0.653 0.223
S 0.185 0.946 0.136
S 0.721 0.912 0.431
S 0.053 0.950 0.549
S 0.567 0.923 0.643
S 0.104 0.791 0.638
S 0.511 0.013 0.153
S 0.578 0.174 0.425
S 0.993 0.223 0.440
S 0.381 0.951 0.638
S 0.170 0.123 0.901
S 0.662 0.070 0.930
S 0.314 0.374 0.470
S 0.128 0.491 0.637
S 0.282 0.219 0.699
S 0.751 0.213 0.865
S 0.637 0.332 0.226
S 0.868 0.875 0.842
S 0.608 0.253 0.709
S 0.541 0.348 0.953
S 0.874 0.596 0.080
S 0.011 0.336 0.156
S 0.886 0.954 0.235
S 0.176 0.256 0.166
S 0.973 0.454 0.867
S 0.563 0.760 0.896
Rb has 6 to 10 S at 3.15–4.01 Å (uncounted ones from 4.10); K has 6 or 9 S at 3.00–3.73 Å; Ag has 4 S at 2.50–2.91 Å; Hg has 3 S at 2.42–2.63 Å; As has 3 or 4 S at 2.11–2.35 Å; S–S contacts of 2.04–2.07 Å.

The lowest states of the two searches for K2RbAgHgAs5S15, in the potential:
group  atoms  Å³/atom  meV/atom
P1        50    26.19       0.0
P1        50    25.94       0.5
P1        50    26.27       0.9
P1        50    26.12       2.2
P1        50    25.84       3.8
P1        50    26.08       3.9
P1        50    25.79       3.9
P1        50    25.38       5.5
P1        50    25.86       6.0
P1        50    25.46       6.3
P1        50    25.41       6.3
P1        50    26.09       6.5

The lowest of them:
P1; a 10.909, b 11.178, c 12.047, α 98.2, β 115.4, γ 90.3
K 0.189 0.837 0.198
K 0.567 0.675 0.855
K 0.419 0.341 0.334
K 0.754 0.101 0.498
Rb 0.119 0.907 0.629
Rb 0.903 0.134 0.094
Ag 0.981 0.495 0.450
Ag 0.170 0.424 0.682
Hg 0.607 0.641 0.386
Hg 0.022 0.482 0.119
As 0.126 0.174 0.459
As 0.764 0.803 0.232
As 0.528 0.845 0.561
As 0.259 0.604 0.456
As 0.917 0.767 0.848
As 0.860 0.436 0.773
As 0.397 0.554 0.050
As 0.158 0.290 0.920
As 0.707 0.420 0.185
As 0.512 0.022 0.169
S 0.038 0.005 0.347
S 0.731 0.034 0.791
S 0.779 0.809 0.420
S 0.063 0.215 0.606
S 0.349 0.130 0.557
S 0.046 0.624 0.303
S 0.300 0.808 0.476
S 0.173 0.997 0.979
S 0.211 0.617 0.621
S 0.556 0.929 0.756
S 0.843 0.923 0.725
S 0.494 0.404 0.655
S 0.594 0.662 0.596
S 0.713 0.606 0.127
S 0.801 0.483 0.925
S 0.883 0.835 0.005
S 0.151 0.812 0.905
S 0.930 0.247 0.797
S 0.174 0.491 0.905
S 0.438 0.257 0.714
S 0.150 0.304 0.102
S 0.366 0.600 0.221
S 0.477 0.367 0.071
S 0.350 0.059 0.982
S 0.688 0.133 0.214
S 0.650 0.356 0.611
S 0.435 0.045 0.303
S 0.735 0.448 0.381
S 0.110 0.323 0.362
S 0.535 0.829 0.112
Rb has 6 or 10 S at 3.24–4.00 Å (uncounted ones from 3.98); K has 8 S at 3.04–3.81 Å; Ag has 3 or 4 S at 2.47–2.75 Å; Hg has 3 or 4 S at 2.44–2.58 Å; As has 3 or 4 S at 2.10–2.37 Å; S–S contacts of 2.03–2.10 Å.

The lowest states of the two searches for K2Rb2AgHgAs4S13, in the potential:
group  atoms  Å³/atom  meV/atom
P1        46    26.98       0.0
P1        46    27.14       0.2
P1        46    27.11       1.0
P1        46    27.12       1.1
P1        46    26.91       1.7
P1        46    26.83       2.0
P1        46    27.08       7.5
P1        46    27.10       8.1
P1        46    26.88      11.4
P1        46    26.96      11.5
P1        46    27.12      11.7
P1        46    26.86      12.6

The lowest of them:
P1; a 10.743, b 11.239, c 12.035, α 65.1, β 86.1, γ 70.8
K 0.498 0.391 0.231
K 0.080 0.672 0.731
K 0.940 0.146 0.072
K 0.491 0.216 0.694
Rb 0.867 0.420 0.657
Rb 0.755 0.081 0.459
Rb 0.414 0.833 0.701
Rb 0.132 0.702 0.339
Ag 0.429 0.992 0.337
Ag 0.851 0.387 0.365
Hg 0.709 0.964 0.034
Hg 0.186 0.341 0.097
As 0.844 0.521 0.036
As 0.500 0.586 0.418
As 0.021 0.904 0.884
As 0.754 0.759 0.387
As 0.378 0.964 0.026
As 0.085 0.029 0.388
As 0.507 0.377 0.897
As 0.226 0.287 0.432
S 0.554 0.669 0.219
S 0.432 0.252 0.061
S 0.869 0.953 0.754
S 0.008 0.425 0.939
S 0.371 0.739 0.123
S 0.863 0.627 0.305
S 0.698 0.579 0.870
S 0.533 0.543 0.948
S 0.583 0.706 0.492
S 0.200 0.745 0.906
S 0.868 0.757 0.525
S 0.660 0.973 0.250
S 0.649 0.378 0.491
S 0.207 0.077 0.227
S 0.952 0.860 0.068
S 0.383 0.491 0.732
S 0.557 0.920 0.927
S 0.803 0.344 0.183
S 0.422 0.134 0.463
S 0.271 0.049 0.837
S 0.071 0.105 0.840
S 0.073 0.184 0.480
S 0.694 0.241 0.880
S 0.203 0.383 0.554
S 0.186 0.448 0.245
S 0.220 0.834 0.510
Rb has 6 to 9 S at 3.19–3.88 Å; K has 6 to 8 S at 3.00–3.55 Å; Ag has 4 S at 2.49–2.91 Å; Hg has 4 S at 2.43–2.84 Å; As has 3 or 4 S at 2.09–2.39 Å; S–S contacts of 2.03–2.09 Å.

The lowest states of the two searches for KRb2AgHgAs7S20, in the potential:
group  atoms  Å³/atom  meV/atom
P1        64    26.16       0.0
P1        64    26.34       0.9
P1        64    26.04       4.7
P1        64    26.17       5.1
P1        64    26.10       5.4
P1        64    25.30       5.7
P1        64    25.62       8.3
P1        64    25.67       8.3
P1        64    25.58       9.0
P1        64    25.61       9.3
P1        64    25.75       9.4
P1        64    25.30       9.5

The lowest of them:
P1; a 12.353, b 12.791, c 12.831, α 62.0, β 69.6, γ 77.5
K 0.470 0.793 0.040
K 0.001 0.323 0.018
Rb 0.407 0.309 0.148
Rb 0.023 0.733 0.491
Rb 0.923 0.808 0.105
Rb 0.526 0.251 0.482
Ag 0.207 0.002 0.068
Ag 0.681 0.491 0.055
Hg 0.257 0.507 0.754
Hg 0.707 0.949 0.760
As 0.213 0.978 0.525
As 0.068 0.110 0.828
As 0.294 0.519 0.454
As 0.594 0.831 0.490
As 0.357 0.909 0.304
As 0.011 0.690 0.846
As 0.706 0.057 0.007
As 0.721 0.519 0.474
As 0.552 0.610 0.774
As 0.785 0.031 0.449
As 0.098 0.329 0.515
As 0.842 0.386 0.276
As 0.504 0.176 0.832
As 0.222 0.570 0.011
S 0.515 0.578 0.968
S 0.289 0.370 0.405
S 0.369 0.029 0.549
S 0.164 0.935 0.810
S 0.464 0.552 0.285
S 0.510 0.022 0.409
S 0.751 0.590 0.706
S 0.243 0.073 0.319
S 0.070 0.428 0.618
S 0.389 0.447 0.595
S 0.289 0.805 0.516
S 0.519 0.051 0.028
S 0.274 0.316 0.958
S 0.528 0.679 0.301
S 0.286 0.669 0.811
S 0.043 0.561 0.770
S 0.254 0.836 0.247
S 0.821 0.321 0.891
S 0.818 0.668 0.904
S 0.685 0.230 0.029
S 0.013 0.064 0.024
S 0.776 0.891 0.386
S 0.910 0.581 0.397
S 0.763 0.416 0.737
S 0.944 0.100 0.286
S 0.028 0.465 0.343
S 0.935 0.024 0.807
S 0.701 0.632 0.280
S 0.562 0.813 0.680
S 0.874 0.937 0.594
S 0.757 0.337 0.485
S 0.029 0.568 0.040
S 0.737 0.798 0.964
S 0.982 0.227 0.321
S 0.786 0.134 0.800
S 0.509 0.043 0.765
S 0.736 0.315 0.223
S 0.273 0.864 0.918
S 0.309 0.189 0.892
S 0.204 0.719 0.074
Rb has 6 or 8 S at 3.25–3.96 Å (uncounted ones from 3.95); K has 8 or 9 S at 3.08–3.44 Å; Ag has 3 S at 2.44–2.64 Å; Hg has 3 or 4 S at 2.44–2.65 Å; As has 3 S at 2.13–2.39 Å; S–S contacts of 2.03–2.08 Å.

The lowest states of the two searches for K2RbAgHgAs7S20, in the potential:
group  atoms  Å³/atom  meV/atom
P1        64    26.27       0.0
P1        64    26.04       1.8
P1        64    26.00       4.3
P1        64    26.13       4.5
P1        64    26.02       5.0
P1        64    25.91       5.1
P1        64    25.90       5.2
P1        64    26.08       5.4
P1        64    25.98       5.5
P1        64    26.00       5.7
P1        64    25.66       5.8
P1        64    25.85       6.1

The lowest of them:
P1; a 8.500, b 13.926, c 15.076, α 109.3, β 92.8, γ 91.0
K 0.681 0.050 0.824
K 0.110 0.227 0.059
K 0.413 0.210 0.490
K 0.096 0.654 0.604
Rb 0.441 0.721 0.004
Rb 0.750 0.766 0.425
Ag 0.057 0.336 0.355
Ag 0.930 0.853 0.815
Hg 0.280 0.607 0.250
Hg 0.239 0.066 0.742
As 0.070 0.916 0.034
As 0.743 0.368 0.847
As 0.864 0.545 0.063
As 0.351 0.351 0.879
As 0.546 0.385 0.168
As 0.377 0.481 0.385
As 0.636 0.503 0.597
As 0.985 0.341 0.596
As 0.680 0.979 0.305
As 0.857 0.111 0.631
As 0.338 0.877 0.345
As 0.521 0.745 0.687
As 0.281 0.877 0.844
As 0.804 0.129 0.197
S 0.018 0.768 0.161
S 0.920 0.001 0.969
S 0.875 0.835 0.085
S 0.350 0.120 0.918
S 0.899 0.519 0.204
S 0.094 0.633 0.068
S 0.472 0.753 0.249
S 0.040 0.447 0.747
S 0.932 0.392 0.968
S 0.493 0.247 0.935
S 0.485 0.339 0.295
S 0.553 0.470 0.927
S 0.317 0.444 0.130
S 0.826 0.497 0.798
S 0.407 0.298 0.722
S 0.697 0.148 0.339
S 0.586 0.135 0.105
S 0.667 0.542 0.237
S 0.502 0.989 0.074
S 0.156 0.732 0.829
S 0.989 0.168 0.771
S 0.864 0.444 0.528
S 0.766 0.259 0.612
S 0.127 0.703 0.384
S 0.868 0.869 0.656
S 0.040 0.089 0.421
S 0.470 0.148 0.685
S 0.155 0.046 0.171
S 0.937 0.949 0.346
S 0.299 0.810 0.461
S 0.548 0.832 0.843
S 0.548 0.980 0.432
S 0.249 0.878 0.696
S 0.879 0.287 0.220
S 0.369 0.982 0.183
S 0.578 0.572 0.483
S 0.742 0.656 0.690
S 0.624 0.867 0.635
S 0.090 0.092 0.556
S 0.255 0.415 0.479
Rb has 8 S at 3.25–3.96 Å (uncounted ones from 3.92); K has 6 to 8 S at 3.06–3.62 Å; Ag has 2 or 3 S at 2.37–2.62 Å; Hg has 3 or 4 S at 2.43–2.63 Å; As has 3 S at 2.16–2.36 Å; S–S contacts of 2.05–2.08 Å.
